# More states and competing phases in DFT: BaSrV3PbO9

DFT here is VASP in r²SCAN+rVV10.

BaSrV2O6, as DFT relaxed it:
P4/mmm; a 3.892, b 3.892, c 7.700, α 90.0, β 90.0, γ 90.0
Ba 1d 0.500 0.500 0.500
Sr 1c 0.500 0.500 0.000
V 2g 0.000 0.000 0.756
O 1a 0.000 0.000 0.000
O 1b 0.000 0.000 0.500
O 4i 0.000 0.500 0.759
Ba has 12 O at 2.75–2.79 Å; Sr has 12 O at 2.69–2.75 Å; V has 6 O at 1.88–1.97 Å.

The relaxation of BaSrV2O6 on the coarser k-mesh, printed by the script:
step   energy/eV  volume/Å³  force/(eV/Å)  pressure/GPa  cycles
   1  -143.87385    115.634        0.0394         1.538       5
   2  -143.88436    116.486        0.0214         0.256      18
   3  -143.88463    116.656        0.0024         0.032      18

VASP's OSZICAR for BaSrV2O6, on the final 9×9×5 k-mesh:
       N       E                     dE             d eps       ncg     rms          rms(c)
DAV:   1     0.181078010673E+04    0.18108E+04   -0.39729E+04 10904   0.202E+03
DAV:   2     0.175185895559E+03   -0.16356E+04   -0.15192E+04 15928   0.108E+03
DAV:   3    -0.164486202862E+03   -0.33967E+03   -0.32119E+03 19904   0.470E+02
DAV:   4    -0.202990651243E+03   -0.38504E+02   -0.37606E+02 19976   0.158E+02
DAV:   5    -0.205954177050E+03   -0.29635E+01   -0.28591E+01 19784   0.488E+01
DAV:   6    -0.206340558042E+03   -0.38638E+00   -0.37052E+00 19872   0.152E+01    0.336E+01
DAV:   7    -0.148561191041E+03    0.57779E+02   -0.33902E+01 18496   0.780E+01    0.189E+01
DAV:   8    -0.145686866833E+03    0.28743E+01   -0.49502E+01 18896   0.856E+01    0.199E+01
DAV:   9    -0.144049548914E+03    0.16373E+01   -0.72993E+00 18904   0.560E+01    0.139E+01
DAV:  10    -0.143843205229E+03    0.20634E+00   -0.10103E+00 19128   0.105E+01    0.133E+01
DAV:  11    -0.143999017331E+03   -0.15581E+00   -0.52970E-01 18528   0.127E+01    0.166E+01
DAV:  12    -0.143936688313E+03    0.62329E-01   -0.11369E+00 18224   0.148E+01    0.816E+00
DAV:  13    -0.144934940431E+03   -0.99825E+00   -0.43016E+00 18176   0.270E+01    0.153E+01
DAV:  14    -0.144167017749E+03    0.76792E+00   -0.38612E+00 18288   0.304E+01    0.778E+00
DAV:  15    -0.143899736451E+03    0.26728E+00   -0.41982E-01 18576   0.134E+01    0.458E+00
DAV:  16    -0.143901982153E+03   -0.22457E-02   -0.68258E-02 18976   0.259E+00    0.437E+00
DAV:  17    -0.143971090052E+03   -0.69108E-01   -0.20411E-01 18992   0.373E+00    0.588E+00
DAV:  18    -0.143970111303E+03    0.97875E-03   -0.15684E-02 17712   0.116E+00    0.489E+00
DAV:  19    -0.143906920514E+03    0.63191E-01   -0.20556E-01 18704   0.506E+00    0.155E+00
DAV:  20    -0.143907649203E+03   -0.72869E-03   -0.24189E-02 18576   0.198E+00    0.862E-01
DAV:  21    -0.143908026079E+03   -0.37688E-03   -0.44241E-03 18952   0.655E-01    0.651E-01
DAV:  22    -0.143907019597E+03    0.10065E-02   -0.19731E-02 18384   0.109E+00    0.389E-01
DAV:  23    -0.143905705579E+03    0.13140E-02   -0.44644E-03 18728   0.117E+00    0.360E-01
DAV:  24    -0.143905067244E+03    0.63834E-03   -0.10766E-03 19024   0.347E-01    0.253E-01
DAV:  25    -0.143904862942E+03    0.20430E-03   -0.59344E-04 18760   0.198E-01    0.231E-01
DAV:  26    -0.143904859974E+03    0.29685E-05   -0.32257E-04 18640   0.153E-01    0.782E-02
DAV:  27    -0.143904864490E+03   -0.45158E-05   -0.40867E-05 15992   0.662E-02    0.506E-02
DAV:  28    -0.143904836860E+03    0.27630E-04   -0.18731E-05 11456   0.127E-01    0.185E-02
DAV:  29    -0.143904838328E+03   -0.14682E-05   -0.42095E-05 16288   0.688E-02    0.301E-02
DAV:  30    -0.143904837658E+03    0.66980E-06   -0.35237E-06  7592   0.294E-02
   1 F= -.14390484E+03 E0= -.14389430E+03  d E =-.210761E-01  mag=     1.9997

SrV2PbO6, as DFT relaxed it:
P21/m; a 5.924, b 3.897, c 12.448, α 90.0, β 95.8, γ 90.0
Sr 2e 0.624 0.250 0.649
V 2e 0.521 0.250 0.908
V 2e 0.092 0.750 0.582
Pb 2e 0.009 0.750 0.864
O 2e 0.899 0.750 0.686
O 2e 0.038 0.250 0.561
O 2e 0.321 0.250 0.804
O 2e 0.791 0.250 0.848
O 2e 0.381 0.750 0.583
O 2e 0.566 0.750 0.946
Sr has 8 O at 2.51–2.89 Å; V has 5 O at 1.67–2.02 Å, not counting any longer bonds; Pb has 3 O at 2.24–2.34 Å.

The relaxation of SrV2PbO6 on the coarser k-mesh, printed by the script:
step   energy/eV  volume/Å³  force/(eV/Å)  pressure/GPa  cycles
   1  -334.91647    286.035        0.3908         0.318      24
   2  -334.89009    280.333        0.3815         1.463       5
   3  -334.95037    286.264        0.0919        -0.017      14
   4  -334.94968    285.552        0.0867         0.172      14
   5  -334.95256    285.862        0.0109         0.041      18

VASP's OSZICAR for SrV2PbO6, on the final 6×4×2 k-mesh:
       N       E                     dE             d eps       ncg     rms          rms(c)
DAV:   1     0.492091538699E+04    0.49209E+04   -0.76972E+04 12480   0.237E+03
DAV:   2     0.102247099532E+04   -0.38984E+04   -0.37145E+04 13944   0.119E+03
DAV:   3    -0.112466237020E+03   -0.11349E+04   -0.10529E+04 18544   0.684E+02
DAV:   4    -0.397277150277E+03   -0.28481E+03   -0.26854E+03 21504   0.436E+02
DAV:   5    -0.447793911683E+03   -0.50517E+02   -0.49198E+02 21504   0.220E+02
DAV:   6    -0.456902222213E+03   -0.91083E+01   -0.88705E+01 21888   0.972E+01    0.518E+01
DAV:   7    -0.337687044926E+03    0.11922E+03   -0.63239E+01 18784   0.109E+02    0.254E+01
DAV:   8    -0.336057572273E+03    0.16295E+01   -0.73843E+01 21032   0.667E+01    0.294E+01
DAV:   9    -0.334260137101E+03    0.17974E+01   -0.14685E+01 20064   0.510E+01    0.200E+01
DAV:  10    -0.334501459427E+03   -0.24132E+00   -0.16698E+00 21112   0.147E+01    0.177E+01
DAV:  11    -0.335321316211E+03   -0.81986E+00   -0.31638E+00 20680   0.172E+01    0.108E+01
DAV:  12    -0.334831077793E+03    0.49024E+00   -0.93288E-01 20912   0.172E+01    0.530E+00
DAV:  13    -0.334926910279E+03   -0.95832E-01   -0.32925E-01 21672   0.585E+00    0.281E+00
DAV:  14    -0.334950104995E+03   -0.23195E-01   -0.31859E-01 21064   0.602E+00    0.104E+00
DAV:  15    -0.334953587097E+03   -0.34821E-02   -0.52138E-02 21120   0.200E+00    0.849E-01
DAV:  16    -0.334950638267E+03    0.29488E-02   -0.11845E-02 21296   0.157E+00    0.409E-01
DAV:  17    -0.334951975444E+03   -0.13372E-02   -0.78788E-03 21448   0.101E+00    0.177E-01
DAV:  18    -0.334952204942E+03   -0.22950E-03   -0.10560E-03 20832   0.433E-01    0.111E-01
DAV:  19    -0.334952361372E+03   -0.15643E-03   -0.89150E-04 21248   0.330E-01    0.880E-02
DAV:  20    -0.334952361844E+03   -0.47170E-06   -0.14218E-04 18664   0.172E-01    0.371E-02
DAV:  21    -0.334952359936E+03    0.19073E-05   -0.78216E-05 15832   0.857E-02    0.290E-02
DAV:  22    -0.334952356656E+03    0.32802E-05   -0.16908E-05 11312   0.602E-02
   1 F= -.33495236E+03 E0= -.33495236E+03  d E =-.893022E-44  mag=     4.0027

BaV2PbO6, as DFT relaxed it:
P21/m; a 6.077, b 3.943, c 12.851, α 90.0, β 93.5, γ 90.0
Ba 2e 0.886 0.250 0.347
V 2e 0.587 0.250 0.579
V 2e 0.022 0.750 0.913
Pb 2e 0.494 0.750 0.139
O 2e 0.824 0.750 0.817
O 2e 0.710 0.250 0.146
O 2e 0.943 0.750 0.055
O 2e 0.867 0.250 0.577
O 2e 0.460 0.250 0.442
O 2e 0.414 0.250 0.688
Ba has 8 O at 2.63–2.96 Å; V has 5 O at 1.67–2.02 Å, not counting any longer bonds; Pb has 3 O at 2.26–2.37 Å.

The relaxation of BaV2PbO6 on the coarser k-mesh, printed by the script:
step   energy/eV  volume/Å³  force/(eV/Å)  pressure/GPa  cycles
   1  -350.18246    307.295        0.3726         0.353      27
   2  -350.14948    313.278        0.5107        -0.367      15
   3  -350.22195    307.028        0.1133         0.144      14
   4  -350.22344    306.859        0.0253          0.07      12
   5  -350.22359    307.343        0.0195        -0.035      15

VASP's OSZICAR for BaV2PbO6, on the final 6×4×2 k-mesh:
       N       E                     dE             d eps       ncg     rms          rms(c)
DAV:   1     0.481744489072E+04    0.48174E+04   -0.76344E+04 11980   0.234E+03
DAV:   2     0.114765128758E+04   -0.36698E+04   -0.34485E+04 14960   0.118E+03
DAV:   3    -0.483507352012E+02   -0.11960E+04   -0.11289E+04 19896   0.740E+02
DAV:   4    -0.380416252844E+03   -0.33207E+03   -0.31127E+03 21236   0.439E+02
DAV:   5    -0.451510878612E+03   -0.71095E+02   -0.68863E+02 21816   0.243E+02
DAV:   6    -0.464934601698E+03   -0.13424E+02   -0.13022E+02 21888   0.107E+02    0.502E+01
DAV:   7    -0.351760973709E+03    0.11317E+03   -0.76356E+01 18872   0.112E+02    0.248E+01
DAV:   8    -0.351545734822E+03    0.21524E+00   -0.72086E+01 21080   0.650E+01    0.281E+01
DAV:   9    -0.349210390898E+03    0.23353E+01   -0.17753E+01 20616   0.522E+01    0.200E+01
DAV:  10    -0.349668545419E+03   -0.45815E+00   -0.24225E+00 21080   0.176E+01    0.175E+01
DAV:  11    -0.350443939232E+03   -0.77539E+00   -0.70314E+00 20168   0.222E+01    0.880E+00
DAV:  12    -0.350103715791E+03    0.34022E+00   -0.16736E+00 21264   0.219E+01    0.495E+00
DAV:  13    -0.350179861241E+03   -0.76145E-01   -0.40431E-01 21624   0.644E+00    0.241E+00
DAV:  14    -0.350220416507E+03   -0.40555E-01   -0.20145E-01 21552   0.442E+00    0.712E-01
DAV:  15    -0.350223910849E+03   -0.34943E-02   -0.37710E-02 21520   0.167E+00    0.437E-01
DAV:  16    -0.350224167807E+03   -0.25696E-03   -0.11549E-02 21320   0.108E+00    0.284E-01
DAV:  17    -0.350225016776E+03   -0.84897E-03   -0.35434E-03 21568   0.598E-01    0.142E-01
DAV:  18    -0.350225375457E+03   -0.35868E-03   -0.10956E-03 21832   0.285E-01    0.855E-02
DAV:  19    -0.350225514622E+03   -0.13916E-03   -0.49641E-04 21032   0.204E-01    0.441E-02
DAV:  20    -0.350225503117E+03    0.11505E-04   -0.14209E-04 17208   0.105E-01    0.285E-02
DAV:  21    -0.350225499342E+03    0.37752E-05   -0.38913E-05 11752   0.602E-02
   1 F= -.35022550E+03 E0= -.35022550E+03  d E =-.352112E-16  mag=     4.0024

BaSr2V2O8, as DFT relaxed it:
R-3; a 5.640, b 5.640, c 20.397, α 90.0, β 90.0, γ 120.0
Ba 3b 0.333 0.667 0.167
Sr 6c 0.000 0.000 0.297
V 6c 0.000 0.000 0.091
O 6c 0.000 0.000 0.174
O 18f 0.674 0.882 0.062
Ba has 6 O at 2.72 Å; Sr has 7 O at 2.51–2.62 Å; V has 4 O at 1.70–1.71 Å.

The relaxation of BaSr2V2O8 on the coarser k-mesh, printed by the script:
step   energy/eV  volume/Å³  force/(eV/Å)  pressure/GPa  cycles
   1  -185.70339    187.355        0.1569        -0.255      13
   2  -185.70458    186.945        0.0827        -0.069      15
   3  -185.70693    187.292        0.0296         0.039      16
   4  -185.70704    187.267         0.004          0.06      18

VASP's OSZICAR for BaSr2V2O8, on the final 5×5×4 k-mesh:
       N       E                     dE             d eps       ncg     rms          rms(c)
DAV:   1    -0.187656064842E+03   -0.18766E+03   -0.60590E+00 10992   0.534E+01    0.143E+01
DAV:   2    -0.187273947402E+03    0.38212E+00   -0.70168E+00 10744   0.681E+01    0.124E+01
DAV:   3    -0.185733669364E+03    0.15403E+01   -0.22690E+00 10864   0.476E+01    0.489E+00
DAV:   4    -0.185713360795E+03    0.20309E-01   -0.31994E-01 11656   0.905E+00    0.855E-01
DAV:   5    -0.185708972983E+03    0.43878E-02   -0.21385E-02 11384   0.189E+00    0.363E-01
DAV:   6    -0.185707253303E+03    0.17197E-02   -0.77718E-03 10832   0.103E+00    0.122E-01
DAV:   7    -0.185707343298E+03   -0.89994E-04   -0.85145E-04 10552   0.259E-01    0.117E-01
DAV:   8    -0.185707318563E+03    0.24735E-04   -0.12207E-04 11664   0.201E-01    0.601E-02
DAV:   9    -0.185707317127E+03    0.14365E-05   -0.80189E-05 10568   0.692E-02    0.327E-02
DAV:  10    -0.185707312095E+03    0.50316E-05   -0.13036E-05  6576   0.739E-02    0.110E-02
DAV:  11    -0.185707313808E+03   -0.17127E-05   -0.19063E-05  6896   0.453E-02
   1 F= -.18570731E+03 E0= -.18570731E+03  d E =-.107105E-66

Ba2V2PbO8, as DFT relaxed it:
P21/c; a 9.561, b 5.921, c 15.486, α 90.0, β 111.6, γ 90.0
Ba 4e 0.751 0.780 0.125
Ba 4e 0.937 0.756 0.917
V 4e 0.661 0.257 0.974
V 4e 0.154 0.739 0.218
Pb 4e 0.488 0.329 0.178
O 4e 0.734 0.492 0.772
O 4e 0.423 0.762 0.946
O 4e 0.732 0.023 0.757
O 4e 0.525 0.284 0.864
O 4e 0.771 0.491 0.993
O 4e 0.227 0.973 0.015
O 4e 0.939 0.202 0.209
O 4e 0.027 0.756 0.108
Ba has 9 or 10 O at 2.64–3.17 Å; V has 4 O at 1.69–1.74 Å; Pb has 4 O at 2.37–2.72 Å.

The relaxation of Ba2V2PbO8 on the coarser k-mesh, printed by the script:
step   energy/eV  volume/Å³  force/(eV/Å)  pressure/GPa  cycles
   1   -899.8936    818.184        0.3292         0.083      14
   2   -899.8554     801.92        0.3581         1.107      12
   3  -899.96109    816.314        0.0707         0.028      23
   4   -899.9571    814.017        0.0519          0.14      13
   5  -899.96655    815.111        0.0138         0.032      13

VASP's OSZICAR for Ba2V2PbO8, on the final 4×3×2 k-mesh:
       N       E                     dE             d eps       ncg     rms          rms(c)
DAV:   1    -0.900491692697E+03   -0.90049E+03   -0.13863E+01 12132   0.185E+01    0.436E+00
DAV:   2    -0.900131313805E+03    0.36038E+00   -0.22756E+00 12843   0.147E+01    0.267E+00
DAV:   3    -0.900040368879E+03    0.90945E-01   -0.44241E-01 12834   0.784E+00    0.180E+00
DAV:   4    -0.900002215704E+03    0.38153E-01   -0.12819E-01 13086   0.283E+00    0.852E-01
DAV:   5    -0.899997313327E+03    0.49024E-02   -0.47764E-02 13104   0.104E+00    0.462E-01
DAV:   6    -0.899997133029E+03    0.18030E-03   -0.12147E-02 12618   0.825E-01    0.220E-01
DAV:   7    -0.899997153186E+03   -0.20157E-04   -0.36880E-03 12888   0.636E-01    0.126E-01
DAV:   8    -0.899997010182E+03    0.14300E-03   -0.48692E-04 11007   0.292E-01    0.550E-02
DAV:   9    -0.899997078360E+03   -0.68178E-04   -0.43642E-04 11871   0.984E-02    0.356E-02
DAV:  10    -0.899997062421E+03    0.15939E-04   -0.25899E-05  5940   0.597E-02    0.164E-02
DAV:  11    -0.899997060873E+03    0.15487E-05   -0.23249E-05  5670   0.388E-02
   1 F= -.89999706E+03 E0= -.89999706E+03  d E =-.105634E-36

Sr2V2PbO8, as DFT relaxed it:
P21/c; a 7.475, b 5.631, c 18.924, α 90.0, β 110.2, γ 90.0
Sr 4e 0.833 0.756 0.960
Sr 4e 0.736 0.313 0.617
V 4e 0.568 0.270 0.930
V 4e 0.959 0.278 0.833
Pb 4e 0.641 0.824 0.752
O 4e 0.414 0.230 0.977
O 4e 0.151 0.221 0.807
O 4e 0.793 0.304 0.994
O 4e 0.754 0.215 0.757
O 4e 0.517 0.513 0.871
O 4e 0.048 0.065 0.640
O 4e 0.442 0.526 0.626
O 4e 0.013 0.581 0.596
Sr has 8 or 9 O at 2.53–2.92 Å; V has 4 O at 1.69–1.73 Å; Pb has 3 O at 2.28–2.46 Å.

The relaxation of Sr2V2PbO8 on the coarser k-mesh, printed by the script:
step   energy/eV  volume/Å³  force/(eV/Å)  pressure/GPa  cycles
   1  -836.87698    751.838        0.3587         -0.03      10
   2  -836.83787    736.893        0.3809         1.308      28
   3  -836.93845    748.803        0.0827        -0.033      13
   4  -836.93913    747.177        0.0805         0.117      14
   5  -836.94611    747.722        0.0189         0.003      23

VASP's OSZICAR for Sr2V2PbO8, on the final 4×3×2 k-mesh:
       N       E                     dE             d eps       ncg     rms          rms(c)
DAV:   1    -0.837510743278E+03   -0.83751E+03   -0.11105E+01 12303   0.213E+01    0.242E+01
DAV:   2    -0.837543449096E+03   -0.32706E-01   -0.27577E+00 12798   0.233E+01    0.140E+01
DAV:   3    -0.838268201831E+03   -0.72475E+00   -0.30342E+00 12078   0.314E+01    0.994E+00
DAV:   4    -0.836937554531E+03    0.13306E+01   -0.77096E-01 12123   0.153E+01    0.119E+00
DAV:   5    -0.836950713910E+03   -0.13159E-01   -0.22527E-01 12924   0.310E+00    0.640E-01
DAV:   6    -0.836949755614E+03    0.95830E-03   -0.22705E-02 13392   0.108E+00    0.591E-01
DAV:   7    -0.836949676188E+03    0.79426E-04   -0.40427E-03 12879   0.722E-01    0.409E-01
DAV:   8    -0.836949066994E+03    0.60919E-03   -0.10398E-03 11421   0.421E-01    0.212E-01
DAV:   9    -0.836948890198E+03    0.17680E-03   -0.60702E-04 11871   0.175E-01    0.975E-02
DAV:  10    -0.836948871102E+03    0.19097E-04   -0.54568E-05  6498   0.600E-02    0.687E-02
DAV:  11    -0.836948858230E+03    0.12872E-04   -0.93889E-05  7074   0.623E-02
   1 F= -.83694886E+03 E0= -.83694886E+03  d E =-.214160-126

BaV2Pb2O8, as DFT relaxed it:
P21/c; a 7.570, b 6.087, c 9.554, α 90.0, β 114.0, γ 90.0
Ba 2b 0.500 0.000 0.000
V 4e 0.721 0.528 0.906
Pb 4e 0.884 0.089 0.789
O 4e 0.226 0.700 0.978
O 4e 0.519 0.433 0.195
O 4e 0.176 0.520 0.224
O 4e 0.812 0.745 0.515
Ba has 10 O at 2.70–3.20 Å; V has 4 O at 1.69–1.73 Å; Pb has 5 O at 2.42–2.61 Å.

The relaxation of BaV2Pb2O8 on the coarser k-mesh, printed by the script:
step   energy/eV  volume/Å³  force/(eV/Å)  pressure/GPa  cycles
   1  -496.95967     402.95        0.3607         0.172      10
   2  -496.94038    395.632        0.3865         1.064      12
   3  -496.99647    402.815        0.0542        -0.112      33
   4   -496.9976    401.543        0.0281         0.146      12
   5   -496.9985    402.137        0.0044         0.008      14

VASP's OSZICAR for BaV2Pb2O8, on the final 4×4×3 k-mesh:
       N       E                     dE             d eps       ncg     rms          rms(c)
DAV:   1    -0.500544568476E+03   -0.50054E+03   -0.20326E+01 14064   0.441E+01    0.133E+01
DAV:   2    -0.499777960432E+03    0.76661E+00   -0.15777E+01 14136   0.594E+01    0.140E+01
DAV:   3    -0.497011041700E+03    0.27669E+01   -0.38564E+00 13616   0.456E+01    0.216E+00
DAV:   4    -0.497022057353E+03   -0.11016E-01   -0.63605E-01 15104   0.626E+00    0.739E-01
DAV:   5    -0.497023053871E+03   -0.99652E-03   -0.87197E-02 14560   0.180E+00    0.420E-01
DAV:   6    -0.497023316247E+03   -0.26238E-03   -0.13441E-02 14224   0.105E+00    0.151E-01
DAV:   7    -0.497023437803E+03   -0.12156E-03   -0.19464E-03 14928   0.366E-01    0.800E-02
DAV:   8    -0.497023500522E+03   -0.62719E-04   -0.59723E-04 14584   0.224E-01    0.547E-02
DAV:   9    -0.497023500748E+03   -0.22571E-06   -0.10072E-04 11320   0.126E-01    0.307E-02
DAV:  10    -0.497023488516E+03    0.12232E-04   -0.30451E-05  8224   0.568E-02    0.157E-02
DAV:  11    -0.497023485721E+03    0.27955E-05   -0.11203E-05  6632   0.380E-02
   1 F= -.49702349E+03 E0= -.49702349E+03  d E =-.437435E-70

V2O3, as DFT relaxed it:
C2/c; a 8.702, b 4.911, c 5.500, α 90.0, β 122.3, γ 90.0
V 8f 0.906 0.749 0.958
O 4e 0.000 0.062 0.250
O 8f 0.842 0.408 0.743
V has 6 O at 1.95–2.07 Å; V–V contacts of 2.71–2.86 Å.

The relaxation of V2O3 on the coarser k-mesh, printed by the script:
step   energy/eV  volume/Å³  force/(eV/Å)  pressure/GPa  cycles
   1   -124.8819    100.547        0.1062        -2.797      29
   2  -124.89553     99.318        0.0451        -0.022      13
   3   -124.8958     99.289        0.0087         0.035      15

VASP's OSZICAR for V2O3, on the final 8×8×7 k-mesh:
       N       E                     dE             d eps       ncg     rms          rms(c)
DAV:   1     0.249892967986E+04    0.24989E+04   -0.43476E+04 62024   0.232E+03
DAV:   2     0.305421613756E+03   -0.21935E+04   -0.21269E+04 74883   0.130E+03
DAV:   3    -0.109852835498E+03   -0.41527E+03   -0.38990E+03101446   0.675E+02
DAV:   4    -0.179134170085E+03   -0.69281E+02   -0.64741E+02102261   0.285E+02
DAV:   5    -0.188363534080E+03   -0.92294E+01   -0.88311E+01104088   0.973E+01
DAV:   6    -0.189910197363E+03   -0.15467E+01   -0.14721E+01103672   0.339E+01    0.352E+01
DAV:   7    -0.127197009751E+03    0.62713E+02   -0.47054E+01 92232   0.105E+02    0.188E+01
DAV:   8    -0.123769973576E+03    0.34270E+01   -0.59169E+01 99448   0.920E+01    0.166E+01
DAV:   9    -0.123646656988E+03    0.12332E+00   -0.72537E+00 99288   0.489E+01    0.135E+01
DAV:  10    -0.123432258952E+03    0.21440E+00   -0.92438E-01104368   0.878E+00    0.138E+01
DAV:  11    -0.125783548411E+03   -0.23513E+01   -0.63114E+00 98112   0.392E+01    0.762E+00
DAV:  12    -0.125334310822E+03    0.44924E+00   -0.83935E-01103904   0.123E+01    0.546E+00
DAV:  13    -0.124853154054E+03    0.48116E+00   -0.26076E+00104664   0.176E+01    0.171E+00
DAV:  14    -0.124895152150E+03   -0.41998E-01   -0.24888E-01106608   0.508E+00    0.168E+00
DAV:  15    -0.124901718824E+03   -0.65667E-02   -0.14492E-01 99520   0.676E+00    0.757E-01
DAV:  16    -0.124903916775E+03   -0.21980E-02   -0.15452E-02101992   0.152E+00    0.513E-01
DAV:  17    -0.124902715518E+03    0.12013E-02   -0.51300E-03106112   0.112E+00    0.462E-01
DAV:  18    -0.124904376931E+03   -0.16614E-02   -0.60412E-03102696   0.877E-01    0.270E-01
DAV:  19    -0.124904757002E+03   -0.38007E-03   -0.16621E-03103552   0.834E-01    0.113E-01
DAV:  20    -0.124904868795E+03   -0.11179E-03   -0.57656E-04104312   0.233E-01    0.742E-02
DAV:  21    -0.124904848203E+03    0.20591E-04   -0.19066E-04 96536   0.245E-01    0.402E-02
DAV:  22    -0.124904845838E+03    0.23654E-05   -0.69759E-05 85024   0.802E-02    0.219E-02
DAV:  23    -0.124904860443E+03   -0.14605E-04   -0.34919E-05 71960   0.748E-02    0.102E-02
DAV:  24    -0.124904865447E+03   -0.50036E-05   -0.95506E-06 52160   0.500E-02    0.113E-02
DAV:  25    -0.124904864456E+03    0.99070E-06   -0.48176E-06 51136   0.389E-02
   1 F= -.12490486E+03 E0= -.12489385E+03  d E =-.220368E-01  mag=     8.0013

V3O5, as DFT relaxed it:
C2/c; a 10.005, b 4.962, c 6.983, α 90.0, β 112.2, γ 90.0
V 8f 0.870 0.505 0.280
V 4a 0.000 0.000 0.500
O 8f 0.693 0.649 0.662
O 8f 0.581 0.159 0.444
O 4e 0.000 0.805 0.750
V has 6 O at 1.82–2.13 Å; V–V contacts of 2.78 Å.

The relaxation of V3O5 on the coarser k-mesh, printed by the script:
step   energy/eV  volume/Å³  force/(eV/Å)  pressure/GPa  cycles
   1  -196.16602    162.913           0.2        -3.065      30
   2  -196.23267    160.688        0.1231        -0.276      20
   3    -196.242    160.177        0.0718         0.765      18
   4  -196.24401    160.534        0.0078         0.085      15

VASP's OSZICAR for V3O5, on the final 8×7×5 k-mesh:
       N       E                     dE             d eps       ncg     rms          rms(c)
DAV:   1     0.408842349761E+04    0.40884E+04   -0.64894E+04 59104   0.236E+03
DAV:   2     0.619639077695E+03   -0.34688E+04   -0.33508E+04 73248   0.135E+03
DAV:   3    -0.123617227640E+03   -0.74326E+03   -0.69382E+03 97404   0.789E+02
DAV:   4    -0.276422572357E+03   -0.15281E+03   -0.14289E+03 99790   0.393E+02
DAV:   5    -0.298340241991E+03   -0.21918E+02   -0.21135E+02 97984   0.152E+02
DAV:   6    -0.301927642538E+03   -0.35874E+01   -0.34146E+01 98616   0.414E+01    0.460E+01
DAV:   7    -0.200706402994E+03    0.10122E+03   -0.72456E+01 88728   0.109E+02    0.256E+01
DAV:   8    -0.195853686965E+03    0.48527E+01   -0.10644E+02 94280   0.101E+02    0.261E+01
DAV:   9    -0.195522009206E+03    0.33168E+00   -0.14277E+01 94330   0.479E+01    0.209E+01
DAV:  10    -0.195435746356E+03    0.86263E-01   -0.24374E+00 99584   0.147E+01    0.189E+01
DAV:  11    -0.195961093883E+03   -0.52535E+00   -0.35728E+00 93408   0.193E+01    0.925E+00
DAV:  12    -0.196421875436E+03   -0.46078E+00   -0.73122E-01 97320   0.101E+01    0.700E+00
DAV:  13    -0.196205515179E+03    0.21636E+00   -0.13021E+00 92880   0.170E+01    0.170E+00
DAV:  14    -0.196237018093E+03   -0.31503E-01   -0.18577E-01 98184   0.370E+00    0.130E+00
DAV:  15    -0.196252929254E+03   -0.15911E-01   -0.85106E-02 97592   0.291E+00    0.711E-01
DAV:  16    -0.196257282300E+03   -0.43530E-02   -0.27201E-02100624   0.170E+00    0.370E-01
DAV:  17    -0.196259318288E+03   -0.20360E-02   -0.10792E-02 94664   0.120E+00    0.287E-01
DAV:  18    -0.196259888827E+03   -0.57054E-03   -0.57224E-03 99112   0.858E-01    0.185E-01
DAV:  19    -0.196260403296E+03   -0.51447E-03   -0.23379E-03 98344   0.416E-01    0.164E-01
DAV:  20    -0.196260523561E+03   -0.12026E-03   -0.12999E-03101152   0.321E-01    0.719E-02
DAV:  21    -0.196260613395E+03   -0.89834E-04   -0.47687E-04 93176   0.155E-01    0.480E-02
DAV:  22    -0.196260649196E+03   -0.35801E-04   -0.22048E-04 65008   0.117E-01    0.307E-02
DAV:  23    -0.196260657858E+03   -0.86618E-05   -0.92294E-05 48080   0.861E-02    0.169E-02
DAV:  24    -0.196260673193E+03   -0.15335E-04   -0.65391E-05 60560   0.589E-02    0.980E-03
DAV:  25    -0.196260676558E+03   -0.33648E-05   -0.25006E-05 47376   0.597E-02
   1 F= -.19626068E+03 E0= -.19624280E+03  d E =-.357469E-01  mag=    10.0010

BaV10O17, as DFT relaxed it:
C2/c; a 18.827, b 5.881, c 14.019, α 90.0, β 129.9, γ 90.0
Ba 4e 0.500 0.879 0.250
V 8f 0.768 0.625 0.609
V 8f 0.769 0.125 0.617
V 8f 0.409 0.629 0.585
V 8f 0.589 0.376 0.604
V 8f 0.594 0.878 0.593
O 8f 0.629 0.119 0.712
O 8f 0.641 0.632 0.716
O 8f 0.694 0.370 0.603
O 8f 0.702 0.868 0.610
O 8f 0.328 0.862 0.582
O 8f 0.327 0.393 0.581
O 8f 0.461 0.385 0.540
O 8f 0.465 0.861 0.538
O 4e 0.500 0.373 0.250
Ba has 12 O at 2.80–3.01 Å; V has 6 O at 1.79–2.14 Å; V–V contacts of 2.67 Å.

The relaxation of BaV10O17 on the coarser k-mesh, printed by the script:
step   energy/eV  volume/Å³  force/(eV/Å)  pressure/GPa  cycles
   1  -722.36212    620.039        0.6215        -6.191       5
   2  -723.15679    605.412        0.3443        -2.882      22
   3  -723.23624      591.5        0.4894         1.429      20
   4  -723.31097    594.104        0.2902         0.527      20
   5  -723.31597    597.069        0.1263        -0.554      19
   6  -723.32904    595.798        0.0789        -0.152      17
   7  -723.32952    594.806        0.0521         0.259      16
   8  -723.33244    595.395        0.0146         0.058      18

VASP's OSZICAR for BaV10O17, on the final 4×3×2 k-mesh:
       N       E                     dE             d eps       ncg     rms          rms(c)
DAV:   1    -0.723304010564E+03   -0.72330E+03   -0.48552E-04 26550   0.111E-01    0.527E-02
DAV:   2    -0.723304000759E+03    0.98051E-05   -0.69839E-05 15470   0.649E-02    0.305E-02
DAV:   3    -0.723303993425E+03    0.73342E-05   -0.15470E-05 14080   0.433E-02    0.105E-02
DAV:   4    -0.723303994061E+03   -0.63594E-06   -0.15382E-05 13940   0.424E-02    0.842E-03
DAV:   5    -0.723303994930E+03   -0.86912E-06   -0.95549E-06 13190   0.287E-02
   1 F= -.72330399E+03 E0= -.72330399E+03  d E =-.138841E-05  mag=    36.0000

BaV6O11, as DFT relaxed it:
P63/mmc; a 5.791, b 5.791, c 13.172, α 90.0, β 90.0, γ 120.0
Ba 2c 0.667 0.333 0.750
V 2d 0.667 0.333 0.250
V 4e 0.000 0.000 0.647
V 6g 0.500 0.000 0.000
O 4f 0.667 0.333 0.086
O 6h 0.850 0.701 0.250
O 12k 0.830 0.659 0.579
Ba has 12 O at 2.78–2.90 Å; V has 5 or 6 O at 1.84–2.16 Å, not counting any longer bonds; V–V contacts of 2.71–2.90 Å.

The relaxation of BaV6O11 on the coarser k-mesh, printed by the script:
step   energy/eV  volume/Å³  force/(eV/Å)  pressure/GPa  cycles
   1  -473.74384    386.912        0.2865        -2.473       5
   2  -473.79761    382.748        0.1267         0.078      14
   3  -473.80113    382.673        0.0568         0.046      16
   4   -473.8025    382.533        0.0185          0.03      15

VASP's OSZICAR for BaV6O11, on the final 7×7×3 k-mesh:
       N       E                     dE             d eps       ncg     rms          rms(c)
DAV:   1    -0.473837557603E+03   -0.47384E+03   -0.32183E-04 17600   0.111E-01    0.640E-02
DAV:   2    -0.473837543342E+03    0.14261E-04   -0.40769E-05 10694   0.684E-02    0.185E-02
DAV:   3    -0.473837545803E+03   -0.24607E-05   -0.30698E-05 11936   0.332E-02    0.562E-03
DAV:   4    -0.473837546253E+03   -0.44992E-06   -0.56627E-06 10272   0.320E-02    0.439E-03
DAV:   5    -0.473837546815E+03   -0.56173E-06   -0.34420E-06  9816   0.219E-02
   1 F= -.47383755E+03 E0= -.47380509E+03  d E =-.649117E-01  mag=    20.0000

SrVO3, as DFT relaxed it:
Pm-3m; a 3.831, b 3.831, c 3.831, α 90.0, β 90.0, γ 90.0
Sr 1a 0.000 0.000 0.000
V 1b 0.500 0.500 0.500
O 3c 0.500 0.000 0.500
Sr has 12 O at 2.71 Å; V has 6 O at 1.92 Å.

The relaxation of SrVO3 on the coarser k-mesh, printed by the script:
step  energy/eV  volume/Å³  force/(eV/Å)  pressure/GPa  cycles
   1  -68.22644     56.382             0        -1.158       5
   2  -68.22771     56.064             0        -0.023      13
   3  -68.24073     56.064             0         0.536      22
   4  -68.24087     56.208             0         0.028      13

VASP's OSZICAR for SrVO3, on the final 9×9×9 k-mesh:
       N       E                     dE             d eps       ncg     rms          rms(c)
DAV:   1     0.462917165330E+03    0.46292E+03   -0.25032E+04  8968   0.142E+03
DAV:   2    -0.649555982133E+02   -0.52787E+03   -0.47109E+03  8768   0.649E+02
DAV:   3    -0.996035824895E+02   -0.34648E+02   -0.34130E+02  9608   0.173E+02
DAV:   4    -0.100520284456E+03   -0.91670E+00   -0.91479E+00  9336   0.293E+01
DAV:   5    -0.100566790853E+03   -0.46506E-01   -0.46495E-01  8376   0.590E+00
DAV:   6    -0.100569644736E+03   -0.28539E-02   -0.28537E-02  9640   0.180E+00    0.239E+01
DAV:   7    -0.710021979409E+02    0.29567E+02   -0.79221E+00  9176   0.530E+01    0.139E+01
DAV:   8    -0.692575613787E+02    0.17446E+01   -0.17239E+01 10664   0.594E+01    0.153E+01
DAV:   9    -0.684559937360E+02    0.80157E+00   -0.20243E+00 10352   0.252E+01    0.105E+01
DAV:  10    -0.685717667010E+02   -0.11577E+00   -0.16250E-01 10256   0.619E+00    0.898E+00
DAV:  11    -0.686417648703E+02   -0.69998E-01   -0.34770E+00  9872   0.392E+01    0.501E+00
DAV:  12    -0.682532845379E+02    0.38848E+00   -0.47043E-01 10600   0.111E+01    0.156E+00
DAV:  13    -0.682369623886E+02    0.16322E-01   -0.85723E-02 10392   0.431E+00    0.105E+00
DAV:  14    -0.682453840141E+02   -0.84216E-02   -0.10536E-02  9104   0.976E-01    0.787E-01
DAV:  15    -0.682455853947E+02   -0.20138E-03   -0.17656E-03  8448   0.515E-01    0.393E-01
DAV:  16    -0.682453632430E+02    0.22215E-03   -0.36296E-04  9584   0.333E-01    0.255E-01
DAV:  17    -0.682451975684E+02    0.16567E-03   -0.23607E-04  9224   0.296E-01    0.144E-01
DAV:  18    -0.682450690919E+02    0.12848E-03   -0.34478E-04  9648   0.363E-01    0.736E-02
DAV:  19    -0.682450854354E+02   -0.16343E-04   -0.19369E-05  9520   0.509E-02    0.546E-02
DAV:  20    -0.682450882512E+02   -0.28158E-05   -0.28391E-06  4928   0.344E-02    0.513E-02
DAV:  21    -0.682451010301E+02   -0.12779E-04   -0.20303E-05  8288   0.512E-02    0.418E-02
DAV:  22    -0.682451014819E+02   -0.45177E-06   -0.72708E-07  4624   0.135E-02
   1 F= -.68245101E+02 E0= -.68240872E+02  d E =-.845969E-02  mag=     0.9889
